# A search for the voltage window for S1: Ga3CoCl6

Its self-consistent runs, the preliminary ones and those for corrections included. Energies and band edges depend on the cutoff and k-points, and different programs and functionals share no zero
| Program | Functional | Cutoff (eV) | Cell | Å³/atom | k-points | Energy (eV) | Pressure (GPa) | Largest force (eV/Å) |
| --- | --- | --- | --- | --- | --- | --- | --- | --- |
| VASP | r2scan+rvv10 (spin) | 500 | Ga2Cl4 | 33.356 | 13 | −52.08008 |  | 0.0808 |
| VASP | r2scan+rvv10 | 600 | Ga2Cl4 | 26.085 | 14 | −52.34319 | 0.002 | 0.0257 |
| VASP | r2scan+rvv10 | 600 | Ga2Cl4 | 26.052 | 14 | −52.34869 | −0.006 | 0.0055 |
| VASP | r2scan+rvv10 | 600 | Ga2Cl4 | 26.052 | 74 | −52.34898 | 0.060 | 0.0069 |
| VASP | r2scan+rvv10 (spin) | 500 | Ga8Cl16 | 28.628 | 6 | −208.41848 |  | 0.0902 |
| VASP | r2scan+rvv10 | 600 | Ga8Cl16 | 26.323 | 5 | −208.68210 | −0.039 | 0.0058 |
| VASP | r2scan+rvv10 | 600 | Ga8Cl16 | 26.323 | 16 | −208.68247 | 0.005 | 0.0064 |
| VASP | r2scan+rvv10 (spin) | 500 | Ga1Co1 | 11.534 | 19 | −25.26483 |  | 0.0000 |
| VASP | r2scan+rvv10 (spin) | 600 | Ga1Co1 | 11.468 | 40 | −25.27892 | 0.056 | 0.0000 |
| VASP | r2scan+rvv10 | 500 | Ga1Co1 | 11.468 | 84 | −25.22951 |  | 0.0000 |
| VASP | r2scan+rvv10 (spin) | 500 | Ga1Co1 | 11.468 | 84 | −25.24813 |  | 0.0000 |
| VASP | r2scan+rvv10 (spin) | 500 | Ga2Co2 | 11.468 | 45 | −50.45326 |  | 0.0000 |
| VASP | r2scan+rvv10 (spin) | 500 | Ga1Co1 | 11.468 | 85 | −25.24669 |  | 0.0000 |
| VASP | r2scan+rvv10 (spin) | 500 | Ga2Co2 | 11.468 | 115 | −50.55526 |  | 0.0000 |
| VASP | r2scan+rvv10 (spin) | 500 | Ga2Co2 | 11.468 | 115 | −50.53357 |  | 0.0000 |
| VASP | r2scan+rvv10 (spin) | 500 | Ga4Co4 | 11.468 | 60 | −100.88664 |  | 0.1151 |
| VASP | r2scan+rvv10 (spin) | 600 | Ga2Co2 | 11.513 | 30 | −50.63552 | −0.020 | 0.0000 |
| VASP | r2scan+rvv10 (spin) | 600 | Ga2Co2 | 11.513 | 224 | −50.64525 | 0.157 | 0.0000 |
| VASP | r2scan+rvv10 (spin) | 500 | Li4Ga4Cl16 | 25.151 | 5 | −191.29843 |  | 0.0605 |
| VASP | r2scan+rvv10 | 600 | Li4Ga4Cl16 | 23.249 | 5 | −191.50740 | 0.001 | 0.0179 |
| VASP | r2scan+rvv10 | 600 | Li4Ga4Cl16 | 23.249 | 15 | −191.50814 | 0.062 | 0.0130 |
| VASP | r2scan+rvv10 (spin) | 500 | Co1Cl2 | 23.249 | 10 | −28.51594 |  | 0.0247 |
| VASP | r2scan+rvv10 (spin) | 600 | Co1Cl2 | 20.544 | 8 | −28.60235 | 0.003 | 0.0051 |
| VASP | r2scan+rvv10 (spin) | 600 | Co1Cl2 | 20.480 | 8 | −28.60209 | 0.228 | 0.0023 |
| VASP | r2scan+rvv10 | 500 | Co1Cl2 | 20.480 | 10 | −27.00950 |  | 0.7703 |
| VASP | r2scan+rvv10 (spin) | 500 | Co1Cl2 | 20.480 | 10 | −28.55981 |  | 0.0020 |
| VASP | r2scan+rvv10 (spin) | 500 | Co2Cl4 | 20.480 | 13 | −57.09523 |  | 0.0159 |
| VASP | r2scan+rvv10 (spin) | 500 | Co2Cl4 | 20.480 | 8 | −57.12447 |  | 0.0072 |
| VASP | r2scan+rvv10 (spin) | 500 | Co1Cl2 | 20.480 | 16 | −28.55935 |  | 0.0022 |
| VASP | r2scan+rvv10 (spin) | 500 | Co2Cl4 | 20.480 | 21 | −57.09780 |  | 0.0147 |
| VASP | r2scan+rvv10 (spin) | 500 | Co1Cl2 | 20.480 | 20 | −28.55967 |  | 0.0020 |
| VASP | r2scan+rvv10 (spin) | 600 | Co2Cl4 | 20.480 | 21 | −57.20839 | 0.012 | 0.0032 |
| VASP | r2scan+rvv10 (spin) | 500 | Co1Cl2 | 23.249 | 35 | −28.51585 |  | 0.0248 |
| VASP | r2scan+rvv10 (spin) | 500 | Co2Cl4 | 23.249 | 46 | −57.00877 |  | 0.0077 |
| VASP | r2scan+rvv10 (spin) | 500 | Ga3Co5 | 11.701 | 18 | −103.57375 |  | 0.1785 |
| VASP | r2scan+rvv10 (spin) | 600 | Ga3Co5 | 11.481 | 24 | −103.78805 | −0.248 | 0.0093 |
| VASP | r2scan+rvv10 | 500 | Ga3Co5 | 11.481 | 54 | −102.09679 |  | 0.3824 |
| VASP | r2scan+rvv10 (spin) | 500 | Ga3Co5 | 11.481 | 54 | −103.62513 |  | 0.0090 |
| VASP | r2scan+rvv10 (spin) | 500 | Ga3Co5 | 11.481 | 54 | −102.73745 |  | 0.3474 |
| VASP | r2scan+rvv10 (spin) | 500 | Ga3Co5 | 11.481 | 54 | −103.62512 |  | 0.0077 |
| VASP | r2scan+rvv10 (spin) | 500 | Ga3Co5 | 11.481 | 54 | −103.62512 |  | 0.0075 |
| VASP | r2scan+rvv10 (spin) | 500 | Ga6Co10 | 11.481 | 44 | −206.75549 |  | 0.4422 |
| VASP | r2scan+rvv10 (spin) | 500 | Ga3Co5 | 11.481 | 58 | −103.63113 |  | 0.0140 |
| VASP | r2scan+rvv10 (spin) | 500 | Ga6Co10 | 11.481 | 36 | −206.54630 |  | 0.3909 |
| VASP | r2scan+rvv10 (spin) | 600 | Ga3Co5 | 11.481 | 96 | −103.79718 | −0.146 | 0.0213 |
| VASP | r2scan+rvv10 (spin) | 500 | Co7Ga3 | 11.506 | 18 | −131.32838 |  | 0.1388 |
| VASP | r2scan+rvv10 (spin) | 600 | Co7Ga3 | 11.457 | 26 | −131.65278 | −0.104 | 0.0127 |
| VASP | r2scan+rvv10 | 500 | Co7Ga3 | 11.457 | 58 | −128.10592 |  | 0.4923 |
| VASP | r2scan+rvv10 (spin) | 500 | Co7Ga3 | 11.457 | 58 | −131.40126 |  | 0.0236 |
| VASP | r2scan+rvv10 (spin) | 500 | Co7Ga3 | 11.457 | 58 | −131.40127 |  | 0.0246 |
| VASP | r2scan+rvv10 (spin) | 500 | Co7Ga3 | 11.457 | 58 | −131.40127 |  | 0.0228 |
| VASP | r2scan+rvv10 (spin) | 500 | Co7Ga3 | 11.457 | 58 | −130.35403 |  | 0.5984 |
| VASP | r2scan+rvv10 (spin) | 500 | Co7Ga3 | 11.457 | 58 | −131.40127 |  | 0.0232 |
| VASP | r2scan+rvv10 (spin) | 500 | Co7Ga3 | 11.457 | 58 | −131.40127 |  | 0.0245 |
| VASP | r2scan+rvv10 (spin) | 500 | Co14Ga6 | 11.457 | 36 | −262.02692 |  | 0.2322 |
| VASP | r2scan+rvv10 (spin) | 500 | Co7Ga3 | 11.457 | 72 | −131.39901 |  | 0.0310 |
| VASP | r2scan+rvv10 (spin) | 500 | Co14Ga6 | 11.457 | 33 | −261.73989 |  | 0.2821 |
| VASP | r2scan+rvv10 (spin) | 600 | Co7Ga3 | 11.457 | 119 | −131.64211 | −0.569 | 0.0388 |
